# The removal of one atom for S3: RbMgAuBr4

Its self-consistent runs, the preliminary ones and those for corrections included. Energies and band edges depend on the cutoff and k-points, and different programs and functionals share no zero
| Program | Functional | Cutoff (eV) | Cell | Å³/atom | k-points | Energy (eV) | Pressure (GPa) | Largest force (eV/Å) |
| --- | --- | --- | --- | --- | --- | --- | --- | --- |
| VASP | r2scan+rvv10 | 600 | Rb4Mg3Au4Br16 | 41.273 | 4 | −510.15665 | −1.861 | 6.1745 |
| VASP | r2scan+rvv10 (spin) | 600 | Rb4Mg3Au4Br16 | 41.273 | 4 | −510.15665 | −1.855 | 6.1745 |
| VASP | r2scan+rvv10 (spin) | 600 | Rb4Mg3Au4Br16 | 41.273 | 4 | −510.15665 | −1.860 | 6.1743 |
| VASP | r2scan+rvv10 | 600 | Rb4Mg3Au4Br16 | 31.159 | 4 | −514.03668 | −0.028 | 0.1521 |
| VASP | r2scan+rvv10 | 600 | Rb4Mg3Au4Br16 | 30.889 | 4 | −514.06549 | 0.033 | 0.0201 |
| VASP | r2scan+rvv10 | 600 | Rb4Mg3Au4Br16 | 39.461 | 4 | −510.91886 | −2.406 | 3.3629 |
| VASP | r2scan+rvv10 (spin) | 600 | Rb4Mg3Au4Br16 | 39.461 | 4 | −510.91886 | −2.410 | 3.3636 |
| VASP | r2scan+rvv10 (spin) | 600 | Rb4Mg3Au4Br16 | 39.461 | 4 | −510.91886 | −2.408 | 3.3624 |
| VASP | r2scan+rvv10 | 600 | Rb4Mg3Au4Br16 | 31.562 | 4 | −514.00116 | −0.017 | 0.1536 |
| VASP | r2scan+rvv10 | 600 | Rb4Mg3Au4Br16 | 31.334 | 4 | −514.11376 | 0.028 | 0.0313 |
| VASP | r2scan+rvv10 | 600 | Rb4Mg3Au4Br16 | 31.467 | 4 | −514.11498 | −0.021 | 0.0036 |
| VASP | r2scan+rvv10 (spin) | 600 | Rb4Mg3Au4Br16 | 31.428 | 4 | −514.11466 | −0.010 | 0.0286 |
| VASP | r2scan+rvv10 (spin) | 600 | Rb4Mg3Au4Br16 | 31.406 | 4 | −514.11482 | 0.002 | 0.0218 |
| VASP | r2scan+rvv10 | 600 | Rb4Mg3Au4Br16 | 31.409 | 4 | −514.11510 | −0.006 | 0.0022 |
| VASP | r2scan+rvv10 | 600 | Rb4Mg3Au4Br16 | 31.409 | 10 | −514.11809 | 0.001 | 0.0202 |
| VASP | r2scan+rvv10 | 600 | Rb4Mg4Au4Br16 | 29.833 | 4 | −523.32207 | 0.033 | 0.0024 |
| VASP | r2scan+rvv10 | 600 | Rb4Mg4Au4Br16 | 29.833 | 10 | −523.32472 | 0.008 | 0.0056 |
| VASP | r2scan+rvv10 | 600 | Rb4Mg4Au4Br16 | 29.830 | 4 | −523.31446 | 0.000 | 0.1131 |
| VASP | r2scan+rvv10 | 600 | Rb4Mg4Au4Br16 | 29.847 | 4 | −523.32191 | −0.017 | 0.0072 |
| VASP | r2scan+rvv10 | 600 | Rb4Mg4Au4Br16 | 29.847 | 10 | −523.32456 | 0.018 | 0.0096 |
